# A search for the whole electrode reaction for F1-1: LiScAlPbBr9

Its self-consistent runs, the preliminary ones and those for corrections included. Energies and band edges depend on the cutoff and k-points, and different programs and functionals share no zero
| Program | Functional | Cutoff (eV) | Cell | Å³/atom | k-points | Energy (eV) | Pressure (GPa) | Largest force (eV/Å) |
| --- | --- | --- | --- | --- | --- | --- | --- | --- |
| VASP | r2scan+rvv10 (spin) | 500 | Pb4Br8 | 31.817 | 8 | −339.42451 |  | 0.0451 |
| VASP | r2scan+rvv10 | 600 | Pb4Br8 | 30.312 | 6 | −339.47095 | 0.033 | 0.0109 |
| VASP | r2scan+rvv10 | 600 | Pb4Br8 | 30.312 | 18 | −339.50761 | −0.004 | 0.0193 |
| VASP | r2scan+rvv10 (spin) | 500 | Sc2Br6 | 32.650 | 5 | −121.11673 |  | 0.0426 |
| VASP | r2scan+rvv10 | 600 | Sc2Br6 | 30.027 | 4 | −121.20577 | −0.030 | 0.0059 |
| VASP | r2scan+rvv10 | 600 | Sc2Br6 | 30.029 | 4 | −121.20600 | −0.002 | 0.0016 |
| VASP | r2scan+rvv10 | 600 | Sc2Br6 | 30.029 | 18 | −121.20633 | −0.000 | 0.0005 |
| VASP | r2scan+rvv10 (spin) | 500 | Li4Al4Br16 | 30.062 | 5 | −286.59195 |  | 0.0345 |
| VASP | r2scan+rvv10 | 600 | Li4Al4Br16 | 28.004 | 4 | −286.73912 | −0.002 | 0.0147 |
| VASP | r2scan+rvv10 | 600 | Li4Al4Br16 | 28.004 | 14 | −286.74334 | 0.012 | 0.0147 |
| VASP | r2scan+rvv10 (spin) | 500 | Sc1Al1 | 19.142 | 14 | −21.16991 |  | 0.0000 |
| VASP | r2scan+rvv10 | 600 | Sc1Al1 | 19.010 | 28 | −21.19673 | 0.002 | 0.0000 |
| VASP | r2scan+rvv10 (spin) | 500 | Sc1Al1 | 19.010 | 56 | −21.18148 |  | 0.0000 |
| VASP | r2scan+rvv10 | 500 | Sc1Al1 | 19.010 | 56 | −21.18148 |  | 0.0000 |
| VASP | r2scan+rvv10 | 600 | Sc1Al1 | 19.010 | 110 | −21.19693 | −0.011 | 0.0000 |
| VASP | r2scan+rvv10 (spin) | 500 | Li1Br1 | 20.878 | 10 | −20.60768 |  | 0.0000 |
| VASP | r2scan+rvv10 | 600 | Li1Br1 | 20.242 | 8 | −20.60864 | 0.021 | 0.0000 |
| VASP | r2scan+rvv10 | 600 | Li1Br1 | 20.242 | 29 | −20.61835 | −0.082 | 0.0000 |
| VASP | r2scan+rvv10 (spin) | 500 | Li30Pb8 | 19.322 | 3 | −579.78256 |  | 0.0607 |
| VASP | r2scan+rvv10 | 600 | Li30Pb8 | 19.121 | 4 | −580.10904 | 0.015 | 0.0140 |
| VASP | r2scan+rvv10 | 600 | Li30Pb8 | 19.121 | 8 | −580.08050 | −0.079 | 0.0131 |
| VASP | r2scan+rvv10 (spin) | 500 | Sc2Al4 | 17.812 | 8 | −57.12687 |  | 0.0000 |
| VASP | r2scan+rvv10 | 600 | Sc2Al4 | 17.883 | 8 | −57.15078 | 0.003 | 0.0000 |
| VASP | r2scan+rvv10 (spin) | 500 | Sc2Al4 | 17.883 | 16 | −57.03142 |  | 0.0000 |
| VASP | r2scan+rvv10 | 500 | Sc2Al4 | 17.883 | 16 | −57.03141 |  | 0.0000 |
| VASP | r2scan+rvv10 | 600 | Sc2Al4 | 17.883 | 22 | −57.02317 | −0.091 | 0.0000 |
| VASP | r2scan+rvv10 (spin) | 500 | Li7Pb2 | 18.261 | 7 | −142.82864 |  | 0.0860 |
| VASP | r2scan+rvv10 | 600 | Li7Pb2 | 18.222 | 12 | −143.01987 | 0.019 | 0.0058 |
| VASP | r2scan+rvv10 | 600 | Li7Pb2 | 18.222 | 44 | −142.94910 | −0.068 | 0.0198 |
| VASP | r2scan+rvv10 (spin) | 500 | Li2Pb2Sc2 | 20.916 | 8 | −149.61358 |  | 0.0000 |
| VASP | r2scan+rvv10 (spin) | 600 | Li2Pb2Sc2 | 20.594 | 15 | −149.70020 | 0.021 | 0.0000 |
| VASP | r2scan+rvv10 (spin) | 600 | Li2Pb2Sc2 | 20.594 | 15 | −149.70020 | 0.018 | 0.0000 |
| VASP | r2scan+rvv10 (spin) | 500 | Li2Pb2Sc2 | 20.594 | 24 | −149.66059 |  | 0.0000 |
| VASP | r2scan+rvv10 | 500 | Li2Pb2Sc2 | 20.594 | 24 | −149.66055 |  | 0.0000 |
| VASP | r2scan+rvv10 | 600 | Li2Pb2Sc2 | 20.594 | 48 | −149.69359 | 0.041 | 0.0000 |
